# Charges and bonding: NaFeCuO2, polymorph S33

The nominal charges in NaFeCuO2 are Na +1, Fe +2, Cu +1 and O -2.

Charges and bonding of NaFeCuO2 in polymorph S33
Structure: S33 (Cm), 60 atoms
Spins: collinear, with opposed sublattices, the lowest order found in this cell; U − J: Fe 2.7 eV, as calculated in VASP for this composition, chosen within the range tried to match HSE06's moment
No gap as relaxed, with no U and the relaxation's own spin order: S33 (Cm)
Method: Bader basins of the density in r²SCAN+U with rVV10, by critic2

Bader charges (e) and basin volumes (Å³), as each element's mean (± is the change with lighter settings, and at least 0.01)
Na: +0.83 ± 0.01, nominal charge +1, volume 8.5, sites from +0.76 to +0.85
Fe: +1.80 ± 0.01, nominal charge +2, volume 8.0, sites from +1.34 to +1.88
Cu: +0.07 ± 0.01, nominal charge +1, volume 14.4, sites from -0.39 to +0.31
O: -1.35 ± 0.01, nominal charge -2, volume 13.1, sites from -1.40 to -1.24
Nominal charges are assumed with the formula, for every polymorph alike, and need not be this structure's oxidation states

Hirshfeld charges (e), as each element's mean
Na +0.20, Fe +0.46, Cu +0.06, O -0.36

Least density on the line between neighbours (e/Å³), as a mean, with their mean distance and the ELF there
Cu–O: 0.64 at 1.94 Å, ELF 0.18
Fe–O: 0.54 at 2.05 Å, ELF 0.22
Cu–Cu: 0.30 at 2.48 Å, ELF 0.25
Fe–Cu: 0.16 at 2.89 Å, ELF 0.21
Na–O: 0.15 at 2.33 Å, ELF 0.03
Na–Fe: 0.08 at 2.99 Å, ELF 0.02
Na–Cu: 0.08 at 2.89 Å, ELF 0.04
Na–Na: 0.04 at 3.04 Å, ELF 0.02

Range of the smooth density's electrostatic energy at the nuclei, among each element's sites (eV; not core levels: no exchange, correlation or one-centre terms)
Na 1.22, Fe 1.44, Cu 0.36, O 1.46

Moments of 0.1 μB or more, in spheres (radii O 0.85 Å, Fe 0.88 Å; the spin outside is missed, so projected moments can be larger)
Fe +3.98, -3.94, -3.97, +3.95, -3.97, +3.94, +3.97, +3.94, +3.96, -3.59, +3.95, +3.68; O -0.27, -0.22, -0.10, -0.29, +0.29, +0.26, -0.28, +0.29, +0.10, +0.28, +0.28, +0.30, +0.27, +0.28, +0.30, +0.10, +0.26, -0.11, +0.29, +0.21

Wall time and hardware
r²SCAN+rVV10+U, self-consistent (for the charges), in VASP at 600 eV, 60 atoms of S33 (Cm), 50 k-points, 340 bands: 24599 s on 16 CPU cores (AMD EPYC)
r²SCAN+rVV10+U, ELF of converged orbitals (for the charges), in VASP at 600 eV, 60 atoms of S33 (Cm), 50 k-points, 340 bands: 115 s on 16 CPU cores (AMD EPYC)
r²SCAN+U, self-consistent (for the charges' error bars), in VASP at 500 eV, 60 atoms of S33 (Cm), 2 k-points, 340 bands: 915 s on 16 CPU cores (AMD EPYC)
Bader basins in critic2, 60 atoms of S33 (Cm), grid 50×256×270: 14.5 s with 16 CPU threads (AMD EPYC)
Hirshfeld charges in critic2, 60 atoms of S33 (Cm), grid 50×256×270: 39.2 s with 16 CPU threads (AMD EPYC)
